# Optical properties: Zr5Po4F12, polymorph S8

The nominal charges in Zr5Po4F12 are Zr +4, Po -2 and F -1.

Optical properties of Zr5Po4F12 in polymorph S8
Structure: S8 (P1), 42 atoms
Method: independent electrons in r²SCAN+rVV10, shifted by 0.30 eV to HSE06's gap
Left out: excitons, local fields (not in the ±; a field response has them), transitions that need a phonon, spin–orbit coupling in the spectrum, bands over 23 eV up
Not converged: absorption just above the edge, and so its onset and a film's efficiency


VASP, diagonal of the static dielectric tensor before the shift (principal values and birefringence use the whole tensor)
     E(ev)        X           Y           Z
    0.000000    9.317663    6.652739    7.461286

VASP, HSE06's levels at the band edges (eV)
 k-point     3 :       0.0000    0.5000    0.0000
  band No.  band energies     occupation
    215       3.4108      2.00000
    216       3.5038      2.00000
    217       4.4433      0.00000
    218       4.8726      0.00000
 k-point     6 :       0.0000    0.3333    0.5000
  band No.  band energies     occupation
    215       3.3873      2.00000
    216       3.4833      2.00000
    217       4.4240      0.00000
    218       4.8742      0.00000

Direct transitions in r²SCAN+rVV10, with oscillator strengths f along x, y, z
lowest: 0.632 eV at (0, 0.333, 0.5), (Po p 64% and Zr d 28%) → (Zr d 72% and Po p 12%), f = 3.5097, 0.0003, 0.0003

First and highest prominent peaks of the mean ε₂ below 11 eV
2.64 eV: 5.98, Po p → Zr d 55% and Zr d → Zr d 17%
4.08 eV: 6.72, Po p → Zr d 53% and Zr d → Zr d 15%
8.78 eV: 3.52, F p → Zr d 28% and Po p → Zr d 11%

Highest prominent peak of the loss function below 23 eV
14.4 eV: 1.41

Colour of daylight after 10 µm (CIELAB)
after the shift: L* 0, a* 0, b* 0
with no shift: L* 0, a* 0, b* 0

Values (± is the change between k-meshes, and at least the last digit)
Gap in r²SCAN+rVV10 (eV): 0.62
Gap in HSE06 (eV): 0.92 ± 0.03
Least direct gap after the shift (eV): 0.93 ± 0.03
Gap in HSE06 with r²SCAN's spin–orbit change (eV): 0.63 ± 0.03
Mean electronic permittivity after the shift: 7.18 ± 0.20
Most that the missing bands could add to it, by the sum rule: 0.63
Mean permittivity with no shift: 7.80
Mean index at 1550 nm: 2.783 ± 0.059
Birefringence at 1550 nm without local fields: 0.581 ± 0.135
Energy at which absorption first reaches 1 per µm (eV): 1.12 ± 0.15
Absorption 0.5 eV above the least direct gap (1/µm): 2.9 ± 1.8
Exciton's binding in the hydrogen model (meV): 78
Exciton's radius in the hydrogen model (Å): 12.9
Ideal solar efficiency of a 500 nm film (%): 25.3 ± 3.7
Solar limit of a perfect absorber with the same gap (%): 30.4 ± 0.7

Wall time and hardware
Rough PBE steps, only to start the orbitals (for the spectrum), in VASP at 600 eV, 42 atoms of S8 (P1), 10 k-points, 254 bands: 429 s on 16 CPU cores (AMD EPYC)
r²SCAN+rVV10, self-consistent (for the spectrum), in VASP at 600 eV, 42 atoms of S8 (P1), 10 k-points, 254 bands: 611 s on 16 CPU cores (AMD EPYC)
r²SCAN+rVV10, dielectric function at the held density (for the spectrum), in VASP at 600 eV, 42 atoms of S8 (P1), 3 k-points, 464 bands: 242 s on 16 CPU cores (AMD EPYC)
r²SCAN+rVV10, dielectric function at the held density (for the spectrum), in VASP at 600 eV, 42 atoms of S8 (P1), 12 k-points, 464 bands: 881 s on 16 CPU cores (AMD EPYC)
r²SCAN+rVV10, dipoles at single k-points at the held density (for the spectrum), in VASP at 600 eV, 42 atoms of S8 (P1), 4 k-points, 272 bands: 420 s on 16 CPU cores (AMD EPYC)
Rough PBE steps, only to start the orbitals (for HSE06's gap), in VASP at 500 eV, 42 atoms of S8 (P1), 4 k-points, 256 bands: 167 s on 16 CPU cores (AMD EPYC)
r²SCAN, self-consistent (for HSE06's gap), in VASP at 500 eV, 42 atoms of S8 (P1), 4 k-points, 256 bands: 225 s on 16 CPU cores (AMD EPYC)
r²SCAN, continued with the band edges' points (for HSE06's gap), in VASP at 500 eV, 42 atoms of S8 (P1), 6 k-points, 254 bands: 303 s on 16 CPU cores (AMD EPYC)
HSE06, self-consistent from converged r²SCAN orbitals (for HSE06's gap), in VASP at 500 eV, 42 atoms of S8 (P1), 6 k-points, 256 bands: 8592 s on 16 CPU cores (AMD EPYC)
Rough PBE steps, only to start the orbitals (for the error bar of HSE06's gap), in VASP at 500 eV, 42 atoms of S8 (P1), 4 k-points, 254 bands: 99 s on 16 CPU cores (AMD EPYC)
r²SCAN, self-consistent (for the error bar of HSE06's gap), in VASP at 500 eV, 42 atoms of S8 (P1), 4 k-points, 254 bands: 122 s on 16 CPU cores (AMD EPYC)
r²SCAN, continued with the band edges' points (for the error bar of HSE06's gap), in VASP at 500 eV, 42 atoms of S8 (P1), 6 k-points, 254 bands: 195 s on 16 CPU cores (AMD EPYC)
HSE06, self-consistent from converged r²SCAN orbitals (for the error bar of HSE06's gap), in VASP at 500 eV, 42 atoms of S8 (P1), 6 k-points, 256 bands: 4258 s on 16 CPU cores (AMD EPYC)
Rough PBE steps, only to start the orbitals (for the spin–orbit change), in VASP at 500 eV, 42 atoms of S8 (P1), 4 k-points, 254 bands: 139 s on 16 CPU cores (AMD EPYC)
r²SCAN, self-consistent (for the spin–orbit change), in VASP at 500 eV, 42 atoms of S8 (P1), 4 k-points, 254 bands: 214 s on 16 CPU cores (AMD EPYC)
r²SCAN, continued with the band edges' points (for the spin–orbit change), in VASP at 500 eV, 42 atoms of S8 (P1), 6 k-points, 254 bands: 282 s on 16 CPU cores (AMD EPYC)
Rough PBE steps, only to start the orbitals of spinors (for the spin–orbit change), in VASP at 500 eV, 42 atoms of S8 (P1), 4 k-points, 508 bands: 780 s on 16 CPU cores (AMD EPYC)
r²SCAN with spin–orbit coupling, self-consistent (for the spin–orbit change), in VASP at 500 eV, 42 atoms of S8 (P1), 4 k-points, 508 bands: 1577 s on 16 CPU cores (AMD EPYC)
r²SCAN with spin–orbit coupling, continued with the band edges' points (for the spin–orbit change), in VASP at 500 eV, 42 atoms of S8 (P1), 6 k-points, 508 bands: 1755 s on 16 CPU cores (AMD EPYC)

Further known sources of error: the limited number of empty bands.
